# Thermal conductivity of the lattice: Ga2Ir3Pb3O12, polymorph S23

The nominal charges in Ga2Ir3Pb3O12 are Ga +3, Ir +4, Pb +2 and O -2.

Thermal conductivity of the lattice of polymorph S23, from three-phonon and isotope scattering in the learned potential (phono3py, relaxation times, with the terms between branches)
| T (K) | Mean over directions (W/(m K)) | Share from coherence between branches |
| --- | --- | --- |
| 100 | 6.09 | 1% |
| 200 | 2.96 | 7% |
| 300 | 2.09 | 15% |
| 600 | 1.32 | 35% |
| 900 | 1.08 | 47% |

At 300 K, in W/(m K)
| Mean | Error bar | Along a | Along b | Along c | Mean with 30 nm grains |
| --- | --- | --- | --- | --- | --- |
| 2.1 | ±0.7 | 1.76 | 1.63 | 1.94 | 1.31 |

Sources of the error bar of S23, added in quadrature
| Source | Arithmetic | Change (W/(m K)) |
| --- | --- | --- |
| Mesh, carried on to an endless one | (2.089 − 1.896)/(∛(108/48) − 1) | 0.622 |
| Range of the constants | 2.233 − 1.896 | 0.337 |

Diffusivity κ/C and effusivity √(κC) of S23, from the mean conductivity and the harmonic heat capacity
| T (K) | κ (W/(m K)) | C (MJ/(m³ K)) | Diffusivity (mm²/s) | Effusivity (W √s/(m² K)) |
| --- | --- | --- | --- | --- |
| 100 | 6.09 | 1.02 | 5.99 | 2490 |
| 300 | 2.09 | 2.30 | 0.910 | 2190 |
| 600 | 1.32 | 2.76 | 0.478 | 1910 |

The modes of S23 at 300 K, with medians weighted by the heat carried as particles
| Median frequency (THz) | Speed (km/s) | Lifetime (ps) | Mean free path (nm) |
| --- | --- | --- | --- |
| 1.1 | 1.77 | 14 | 24 |

Anharmonicity of S23
| T (K) | Width ÷ frequency, capped at 100%, mean by heat capacity | Heat capacity in overdamped modes | Anharmonic share of the rms force |
| --- | --- | --- | --- |
| 100 | 0.4% | 0.0% | 18% |
| 300 | 1.6% | 0.0% | 21% |
| 600 | 3.3% | 0.0% | 29% |

Limits and warnings
The bar is the mean's alone, and covers the mesh and the range of the third-order constants, but those constants weren't tested against DFT for S23. It doesn't cover the harmonic supercell's size, four-phonon scattering, the shift of frequencies with temperature or defects, which may matter more. The values along a, b and c understate the anisotropy: on the same mesh the principal values of S23 at 300 K are 0.969, 2.48 and 2.82 W/(m K).
In S23 a shorter range for the third-order constants changes the value by 18%, so it isn't converged in that range.
The potential has no spins, so magnetic order, its heat capacity and its coupling to the lattice are left out.
For Ga in S23 42% of the rms force isn't harmonic at 600 K, so that element's motion is rough from there.
No separate long-range electric term is added to the phonons, so the splitting of longitudinal from transverse optical modes is missing at Γ and rough near it.
The values are for a perfect crystal, and assume that the phase survives at each temperature.

Wall time and hardware
The test of anharmonicity, the third-order constants and phono3py's three runs, in the learned potential, for S23 (40 atoms in the cell): 861 s on one H100 and 20 CPU cores, both shared with up to five other calculations.
